# Inelastic neutron scattering: AgB3PbF12, polymorph S14

The nominal charges in AgB3PbF12 are Ag +1, B +3, Pb +2 and F -1.

Inelastic neutron scattering of polymorph S14: peaks of a powder's coherent one-phonon spectrum at 20 K, from the learned potential's phonons, averaged over Q from 2 to 10 1/Å
A peak is a bin, 1.31 meV wide, that stands over three combined standard errors above the dip between it and any higher one. The search starts after the first bin that lies wholly above 0.1 THz, and at most the ten highest are listed.
| Energy (meV) | THz | S (fm² per meV and atom) | Standard error of S over ten batches of directions |
| --- | --- | --- | --- |
| 4.6 | 1.11 | 0.2855 | ±0.0043 |
| 12.4 | 3.00 | 0.2436 | ±0.0030 |
| 16.3 | 3.95 | 0.1890 | ±0.0024 |
| 22.9 | 5.53 | 0.0607 | ±0.0011 |
| 43.8 | 10.59 | 0.0789 | ±0.0008 |
| 46.4 | 11.23 | 0.0650 | ±0.0006 |
| 63.4 | 15.34 | 0.0470 | ±0.0005 |
| 66.1 | 15.97 | 0.1032 | ±0.0009 |
| 97.4 | 23.56 | 0.0196 | ±0.0002 |
| 128.8 | 31.15 | 0.0193 | ±0.0002 |

Limits and warnings
The bars cover the sampling alone. Incoherent scattering, absorption, scattering by several phonons and the modes' widths are left out, as is which Q and E an instrument can reach.
With the force constants interpolated between the supercell's own wave vectors, S14 has imaginary modes down to 0.11i THz, which are left out of any sum that meets them. At q = (−1/17, 1/17, −1/17) in the conventional cell's reciprocal axes, interpolation gives 0.11i THz, and a supercell that holds that wave vector gives 0.20 THz. So that mode is an artefact of the interpolation.
In S14 59% of the rms force at 600 K isn't harmonic, so its values at that temperature and above are rough.
For Ag in S14 53% of the rms force isn't harmonic at 300 K, so that element's motion is rough from there.
No separate long-range electric term is added to the phonons, so the splitting of longitudinal from transverse optical modes is missing at Γ and rough near it.
Neutrons are strongly absorbed by natural B, and that absorption is left out.

Wall time and hardware
The phonons, the pair distributions and the neutron spectra together, in the learned potential, for S14 (34 atoms in the cell): 70 s on one H100 and 20 CPU cores, both shared with up to five other calculations.
